# A swap for S1: Na5SbO

Its self-consistent runs, the preliminary ones and those for corrections included. Energies and band edges depend on the cutoff and k-points, and different programs and functionals share no zero. A gap that is reported also takes in k-points off these meshes
| Program | Functional | Cutoff (eV) | Cell | Å³/atom | k-points | Energy (eV) | Band edges on its mesh (eV) | Pressure (GPa) | Largest force (eV/Å) |
| --- | --- | --- | --- | --- | --- | --- | --- | --- | --- |
| Our DFT code | r2scan+rvv10 | 500 | Na20Sb4O4 | 21.218 | 8 | −58040.26262 | 4.0935 5.4451 | 0.156 | 0.0263 |
| Our DFT code | r2scan+rvv10 | 500 | Na20Sb4O4 | 21.327 | 8 | −58040.27099 | 4.0509 5.3952 | 0.001 | 0.0063 |
| Our DFT code | r2scan+rvv10 | 500 | Na20Sb4O4 | 21.327 | 22 | −58040.27802 | 4.0499 5.3948 | 0.005 | 0.0061 |
| Our DFT code | r2scan+rvv10 | 500 | Na80Sb16O16 | 21.327 | 4 | −232157.47691 | 4.5050 5.4699 | 0.558 | 0.0166 |
| Our DFT code | r2scan+rvv10 (spin) | 500 | Na80Sb16O16 | 21.327 | 4 | −232157.47691 | 4.5050 5.4699 | 0.558 | 0.0166 |
| Our DFT code | r2scan+rvv10 (spin) | 500 | Na80Sb16O16 | 21.327 | 4 | −232157.47691 | 4.5051 5.4697 | 0.558 | 0.0166 |
| Our DFT code | r2scan+rvv10 | 500 | Sb16Na80O16 | 21.327 | 3 | −232157.21255 | 4.6802 5.5402 | 0.450 | 0.0062 |
| Our DFT code | r2scan+rvv10 (spin) | 500 | Sb16Na80O16 | 21.327 | 3 | −232157.21255 | 4.6803 5.5400 | 0.450 | 0.0062 |
| Our DFT code | r2scan+rvv10 (spin) | 500 | Sb16Na80O16 | 21.327 | 3 | −232157.21255 | 4.6803 5.5401 | 0.450 | 0.0062 |
| Our DFT code | r2scan+rvv10 | 500 | Na20Sb4O4 | 21.327 | 18 | −58040.27688 | 4.0503 5.3949 | 0.004 | 0.0061 |
| Our DFT code | r2scan+rvv10 | 500 | Na20Sb4O4 | 21.327 | 8 | −58040.27099 | 4.0509 5.3952 |  |  |
| Our DFT code | r2scan+rvv10 | 500 | Na20Sb4O4 | 21.327 | 8 | −58040.27039 | 4.0512 5.3952 | 0.001 | 0.0060 |
| Our DFT code | r2scan+rvv10 | 500 | Na80Sb16O16 | 21.327 | 8 | −232157.48883 | 4.5080 5.4715 | 0.559 | 0.0178 |
| Our DFT code | r2scan+rvv10 | 500 | Na80Sb16O16 | 21.327 | 4 | −232161.08184 | 4.0513 5.3957 | −0.005 | 0.0068 |
| Our DFT code | r2scan+rvv10 | 500 | Na80Sb16O16 | 21.327 | 8 | −232161.10777 | 4.0502 5.3954 | −0.002 | 0.0066 |
